# More states and competing phases in DFT: Li4MgN2O8

DFT here is VASP in r²SCAN+rVV10.

N, as DFT relaxed it:
P42/mnm; a 3.963, b 3.963, c 5.140, α 90.0, β 90.0, γ 90.0
N 4f 0.902 0.902 0.000
N has 1 neighbours at 1.10 Å.

The relaxation of N on the coarser k-mesh, printed by the script:
step  energy/eV  volume/Å³  force/(eV/Å)  pressure/GPa  cycles
   1  -36.09055     89.163        0.7985          0.74       8
   2   -36.0929     87.388        0.8177         0.817       9
   3  -36.09998     82.655        0.3877         0.419       8
   4  -36.10111     82.069        0.0048        -0.115       8
   5  -36.10132     81.142        0.0217        -0.126       8
   6  -36.10168     80.093        0.0029        -0.033       7
   7  -36.10164     80.718        0.0047        -0.097       9

VASP's OSZICAR for N, on the final 8×8×7 k-mesh:
       N       E                     dE             d eps       ncg     rms          rms(c)
DAV:   1    -0.361053631932E+02   -0.36105E+02   -0.62533E-01  2880   0.129E+01    0.654E-01
DAV:   2    -0.361016075842E+02    0.37556E-02   -0.13183E-02  3856   0.107E+00    0.344E-01
DAV:   3    -0.361016013584E+02    0.62258E-05   -0.34395E-03  4232   0.624E-01    0.723E-02
DAV:   4    -0.361016443122E+02   -0.42954E-04   -0.12937E-04  4576   0.113E-01    0.242E-02
DAV:   5    -0.361016557763E+02   -0.11464E-04   -0.96922E-06  3792   0.270E-02    0.373E-03
DAV:   6    -0.361016569984E+02   -0.12221E-05   -0.75123E-07  3240   0.107E-02    0.120E-03
DAV:   7    -0.361016577201E+02   -0.72174E-06   -0.36363E-07  3216   0.700E-03
   1 F= -.36101658E+02 E0= -.36101658E+02  d E =-.258984E-11

Li6MgO4, as DFT relaxed it:
P42/nmc (origin choice 1); a 6.500, b 6.500, c 4.609, α 90.0, β 90.0, γ 90.0
Li 4d 0.000 0.500 0.454
Li 8f 0.283 0.717 0.500
Mg 2b 0.500 0.500 0.000
O 8g 0.740 0.000 0.286
Li has 4 O at 1.91–2.09 Å; Mg has 4 O at 1.96 Å.

The relaxation of Li6MgO4 on the coarser k-mesh, printed by the script:
step   energy/eV  volume/Å³  force/(eV/Å)  pressure/GPa  cycles
   1  -150.71296    195.131        0.0668        -0.219      10
   2  -150.71504    194.723        0.0088        -0.014      12

VASP's OSZICAR for Li6MgO4, on the final 5×4×4 k-mesh:
       N       E                     dE             d eps       ncg     rms          rms(c)
DAV:   1    -0.150769409404E+03   -0.15077E+03   -0.24442E+00  3000   0.110E+01    0.388E+00
DAV:   2    -0.150729430615E+03    0.39979E-01   -0.88837E-02  4056   0.258E+00    0.200E+00
DAV:   3    -0.150724182350E+03    0.52483E-02   -0.13558E-02  3192   0.531E-01    0.625E-01
DAV:   4    -0.150723036203E+03    0.11461E-02   -0.45044E-03  4080   0.631E-01    0.128E-01
DAV:   5    -0.150722837347E+03    0.19886E-03   -0.12793E-03  3848   0.266E-01    0.624E-02
DAV:   6    -0.150722706624E+03    0.13072E-03   -0.86020E-05  3712   0.814E-02    0.288E-02
DAV:   7    -0.150722721097E+03   -0.14472E-04   -0.32637E-05  3680   0.333E-02    0.751E-03
DAV:   8    -0.150722707139E+03    0.13957E-04   -0.17791E-06  2088   0.138E-02    0.309E-03
DAV:   9    -0.150722713575E+03   -0.64357E-05   -0.65172E-07  2000   0.109E-02
   1 F= -.15072271E+03 E0= -.15072271E+03  d E =-.719196E-14
